# Self-consistent phonons for S17: TlPd2Cl5

Its self-consistent runs, the preliminary ones and those for corrections included. Energies and band edges depend on the cutoff and k-points, and different programs and functionals share no zero. A gap that is reported also takes in k-points off these meshes
| Program | Functional | Cutoff (eV) | Cell | Å³/atom | k-points | Energy (eV) | Band edges on its mesh (eV) | Pressure (GPa) | Largest force (eV/Å) |
| --- | --- | --- | --- | --- | --- | --- | --- | --- | --- |
| Our DFT code | r2scan+rvv10 | 500 | Tl2Pd4Cl10 | 24.604 | 11 | −61688.26844 | 4.9295 6.3479 | −0.085 | 0.0227 |
| Our DFT code | r2scan+rvv10 | 500 | Tl2Pd4Cl10 | 24.430 | 11 | −61688.26991 | 5.0295 6.4267 | −0.002 | 0.0011 |
| Our DFT code | r2scan+rvv10 | 500 | Tl2Pd4Cl10 | 24.430 | 38 | −61688.27085 | 5.0438 6.4295 | −0.003 | 0.0013 |
| Our DFT code | r2scan+rvv10 | 500 | Tl2Pd4Cl10 | 24.430 | 16 | −61688.27084 | 5.0347 6.4415 | −0.003 | 0.0014 |
| Our DFT code | r2scan+rvv10 | 500 | Tl4Pd8Cl20 | 26.180 | 8 | −123373.23134 | 4.2641 5.3314 | 0.081 | 2.0984 |
| Our DFT code | r2scan+rvv10 | 500 | Tl4Pd8Cl20 | 26.180 | 8 | −123373.75657 | 4.2741 5.2244 | −0.025 | 2.1234 |
| Our DFT code | r2scan+rvv10 | 500 | Tl4Pd8Cl20 | 26.180 | 8 | −123374.17646 | 4.3477 5.3475 | −0.297 | 1.7444 |
| Our DFT code | r2scan+rvv10 | 500 | Tl4Pd8Cl20 | 26.180 | 8 | −123373.12793 | 4.3477 5.1698 | −0.665 | 2.2822 |
| Our DFT code | r2scan+rvv10 | 500 | Tl4Pd8Cl20 | 26.180 | 8 | −123374.07838 | 4.2759 5.5223 | 0.448 | 3.6313 |
| Our DFT code | r2scan+rvv10 | 500 | Tl4Pd8Cl20 | 26.180 | 8 | −123374.02104 | 4.2815 5.5506 | −0.047 | 2.6263 |
| Our DFT code | r2scan+rvv10 | 500 | Tl4Pd8Cl20 | 26.180 | 8 | −123373.88176 | 4.4756 5.4052 | −1.379 | 2.4326 |
| Our DFT code | r2scan+rvv10 | 500 | Tl4Pd8Cl20 | 26.180 | 8 | −123373.25045 | 4.3103 5.3700 | −0.546 | 2.6976 |
| Our DFT code | r2scan+rvv10 | 500 | Tl4Pd8Cl20 | 26.180 | 8 | −123373.10748 | 4.2723 5.2188 | −0.278 | 3.5954 |
| Our DFT code | r2scan+rvv10 | 500 | Tl4Pd8Cl20 | 26.180 | 8 | −123373.54441 | 4.6231 5.3916 | −0.430 | 2.2705 |
| Our DFT code | r2scan+rvv10 | 500 | Tl4Pd8Cl20 | 26.180 | 8 | −123373.57567 | 4.3486 5.3963 | −0.298 | 2.1028 |
| Our DFT code | r2scan+rvv10 | 500 | Tl4Pd8Cl20 | 26.180 | 8 | −123373.60582 | 4.5756 5.2716 | −1.362 | 2.1196 |
| Our DFT code | r2scan+rvv10 | 500 | Tl4Pd8Cl20 | 26.180 | 8 | −123374.29840 | 4.3915 5.4491 | −0.702 | 2.1385 |
| Our DFT code | r2scan+rvv10 | 500 | Tl4Pd8Cl20 | 26.180 | 8 | −123374.00158 | 4.3623 5.4979 | 0.211 | 2.4443 |
